# A comparison of methods: KRbNb3TlO9

The nominal charges in KRbNb3TlO9 are K +1, Rb +1, Nb +5, Tl +1 and O -2.

VASP's OUTCAR for polymorph S1401, relaxed in r2SCAN+D3(BJ)
  FREE ENERGIE OF THE ION-ELECTRON SYSTEM (eV)
  ---------------------------------------------------
  free  energy   TOTEN  =     -1002.73772298 eV
  energy  without entropy=    -1002.73772298  energy(sigma->0) =    -1002.73772298
 Edisp (eV)   -5.59788
  in kB      -2.87909    -3.10898    -2.91495    -0.12398     0.00025    -0.05833
  external pressure =       -2.97 kB  Pullay stress =        0.00 kB
 VOLUME and BASIS-vectors are now :
 -----------------------------------------------------------------------------
  energy-cutoff  :      600.00
  volume of cell :      993.92
      direct lattice vectors                 reciprocal lattice vectors
     9.964900969 -0.003936915 -0.005441972     0.100331531 -0.016371551 -0.026051586
     1.617088446  9.938276702 -0.017659095     0.000040099  0.100615675  0.000637755
     2.594892922 -0.064636446 10.034236541     0.000054484  0.000168193  0.099645796
  length of vectors
     9.964903233 10.068993530 10.364533280     0.104943456  0.100617704  0.099645953

VASP's OUTCAR for polymorph S1401, relaxed in r2SCAN+D4
  FREE ENERGIE OF THE ION-ELECTRON SYSTEM (eV)
  ---------------------------------------------------
  free  energy   TOTEN  =     -1000.84455566 eV
  energy  without entropy=    -1000.84455566  energy(sigma->0) =    -1000.84455566
  Edisp (eV):   -3.66475
  in kB      -2.81830    -2.74758    -2.76188     0.00730     0.03422     0.04042
  external pressure =       -2.78 kB  Pullay stress =        0.00 kB
 VOLUME and BASIS-vectors are now :
 -----------------------------------------------------------------------------
  energy-cutoff  :      600.00
  volume of cell :     1003.07
      direct lattice vectors                 reciprocal lattice vectors
     9.988305312 -0.000248852 -0.012398150     0.100084474 -0.016472474 -0.025940753
     1.624570803  9.965045815 -0.059930702     0.000003801  0.100356452  0.001048194
     2.593985293 -0.105328555 10.074984020     0.000123185  0.000576696  0.099230053
  length of vectors
     9.988313010 10.096779688 10.404093272     0.104695592  0.100361926  0.099231806

VASP's OUTCAR for polymorph S1401, relaxed in r2SCAN+rVV10
  FREE ENERGIE OF THE ION-ELECTRON SYSTEM (eV)
  ---------------------------------------------------
  free  energy   TOTEN  =      -982.5846780688 eV
  energy  without entropy=     -982.5846780688  energy(sigma->0) =     -982.58467807
  in kB       -3.2616427     -3.2083011     -3.1691579      0.1084984      0.0396957      0.0170079
  external PRESSURE =      -3.2130339 kB  Pullay stress =       0.0000000 kB
 VOLUME and BASIS-vectors are now :
 -----------------------------------------------------------------------------
  energy-cutoff  :      600.00
  volume of cell :      990.72
      direct lattice vectors                 reciprocal lattice vectors
     9.960843851  0.000562638  0.008874688     0.100417260 -0.016295551 -0.026083442
     1.619760530  9.925936047  0.034631779    -0.000006408  0.100744401  0.000805518
     2.590366731 -0.079971517 10.022477623    -0.000088895 -0.000333684  0.099796041
  length of vectors
     9.960847820 10.057287405 10.352123113     0.105021508  0.100747622  0.099796638

VASP's OUTCAR for polymorph F1, relaxed in r2SCAN+D3(BJ)
  FREE ENERGIE OF THE ION-ELECTRON SYSTEM (eV)
  ---------------------------------------------------
  free  energy   TOTEN  =      -250.80300516 eV
  energy  without entropy=     -250.80300516  energy(sigma->0) =     -250.80300516
 Edisp (eV)   -1.59845
  in kB      -3.42335    -3.28785    -3.16727     0.00000     0.00000    -0.14828
  external pressure =       -3.29 kB  Pullay stress =        0.00 kB
 VOLUME and BASIS-vectors are now :
 -----------------------------------------------------------------------------
  energy-cutoff  :      600.00
  volume of cell :      219.56
      direct lattice vectors                 reciprocal lattice vectors
     0.000000000 -3.938024850  0.000000000     0.000000000 -0.253934406  0.000000000
    -4.053891672 -0.000000000  0.007038577    -0.246719417 -0.000000000 -0.024690992
     1.376595039  0.000000000-13.755329362    -0.000126246 -0.000000000 -0.072711730
  length of vectors
     3.938024850  4.053897783 13.824040645     0.253934406  0.247951842  0.072711839

VASP's OUTCAR for polymorph F1, relaxed in r2SCAN+D4
  FREE ENERGIE OF THE ION-ELECTRON SYSTEM (eV)
  ---------------------------------------------------
  free  energy   TOTEN  =      -250.23202316 eV
  energy  without entropy=     -250.23202316  energy(sigma->0) =     -250.23202316
  Edisp (eV):   -1.02003
  in kB      -3.65662    -3.47996    -3.10267     0.00000     0.00000    -0.22593
  external pressure =       -3.41 kB  Pullay stress =        0.00 kB
 VOLUME and BASIS-vectors are now :
 -----------------------------------------------------------------------------
  energy-cutoff  :      600.00
  volume of cell :      220.92
      direct lattice vectors                 reciprocal lattice vectors
     0.000000000 -3.939655118  0.000000000     0.000000000 -0.253829325  0.000000000
    -4.063092682 -0.000000000  0.007599170    -0.246164018 -0.000000000 -0.024636740
     1.381558019  0.000000000-13.804175144    -0.000135513 -0.000000000 -0.072455414
  length of vectors
     3.939655118  4.063099788 13.873137856     0.253829325  0.247393801  0.072455540

VASP's OUTCAR for polymorph F1, relaxed in r2SCAN+rVV10
  FREE ENERGIE OF THE ION-ELECTRON SYSTEM (eV)
  ---------------------------------------------------
  free  energy   TOTEN  =      -245.8082662327 eV
  energy  without entropy=     -245.8082662327  energy(sigma->0) =     -245.80826623
  in kB       -4.0830741     -3.6692131     -3.8325179      0.0000000      0.0000000     -0.0274285
  external PRESSURE =      -3.8616017 kB  Pullay stress =       0.0000000 kB
 VOLUME and BASIS-vectors are now :
 -----------------------------------------------------------------------------
  energy-cutoff  :      600.00
  volume of cell :      219.26
      direct lattice vectors                 reciprocal lattice vectors
     0.000000000 -3.939419676  0.000000000     0.000000000 -0.253844495  0.000000000
    -4.051549977  0.000000000  0.009618753    -0.246877491  0.000000000 -0.024586556
     1.368457591  0.000000000-13.740898494    -0.000172816  0.000000000 -0.072792656
  length of vectors
     3.939419676  4.051561395 13.808872786     0.253844495  0.248098759  0.072792861

VASP's OUTCAR for polymorph S1464, relaxed in r2SCAN+D3(BJ)
  FREE ENERGIE OF THE ION-ELECTRON SYSTEM (eV)
  ---------------------------------------------------
  free  energy   TOTEN  =     -1002.88015805 eV
  energy  without entropy=    -1002.88015805  energy(sigma->0) =    -1002.88015805
 Edisp (eV)   -5.75387
  in kB      -3.52740    -3.51193    -3.60007    -0.04109     0.18101     0.01363
  external pressure =       -3.55 kB  Pullay stress =        0.00 kB
 VOLUME and BASIS-vectors are now :
 -----------------------------------------------------------------------------
  energy-cutoff  :      600.00
  volume of cell :      966.47
      direct lattice vectors                 reciprocal lattice vectors
     9.575571759 -0.006272904  0.004254193     0.104452662  0.044426027  0.019913480
    -3.872953023  9.109172042 -0.007234557     0.000058630  0.109828196  0.029975420
    -0.826688816 -3.024889010 11.084634568    -0.000040050  0.000054631  0.090226894
  length of vectors
     9.575574759  9.898324744 11.519656741     0.115241387  0.113845342  0.090226919

VASP's OUTCAR for polymorph S1464, relaxed in r2SCAN+D4
  FREE ENERGIE OF THE ION-ELECTRON SYSTEM (eV)
  ---------------------------------------------------
  free  energy   TOTEN  =     -1000.91398446 eV
  energy  without entropy=    -1000.91398446  energy(sigma->0) =    -1000.91398446
  Edisp (eV):   -3.76147
  in kB      -4.13392    -4.11199    -4.21607    -0.11156     0.08114     0.01577
  external pressure =       -4.15 kB  Pullay stress =        0.00 kB
 VOLUME and BASIS-vectors are now :
 -----------------------------------------------------------------------------
  energy-cutoff  :      600.00
  volume of cell :      972.48
      direct lattice vectors                 reciprocal lattice vectors
     9.583445908 -0.020441611  0.006446916     0.104428120  0.044499580  0.019917767
    -3.889600609  9.139026813 -0.025061733     0.000213520  0.109594249  0.030096503
    -0.820372414 -3.052281534 11.120483440    -0.000060059  0.000221190  0.089980428
  length of vectors
     9.583469877  9.932342728 11.560907638     0.115248263  0.113651856  0.089980720

VASP's OUTCAR for polymorph S1464, relaxed in r2SCAN+rVV10
  FREE ENERGIE OF THE ION-ELECTRON SYSTEM (eV)
  ---------------------------------------------------
  free  energy   TOTEN  =      -982.7981611703 eV
  energy  without entropy=     -982.7981611703  energy(sigma->0) =     -982.79816117
  in kB       -2.8409241     -2.7353665     -2.7783696      0.0788546      0.1074998      0.0389181
  external PRESSURE =      -2.7848867 kB  Pullay stress =       0.0000000 kB
 VOLUME and BASIS-vectors are now :
 -----------------------------------------------------------------------------
  energy-cutoff  :      600.00
  volume of cell :      964.00
      direct lattice vectors                 reciprocal lattice vectors
     9.569622298  0.007099729  0.002092176     0.104459977  0.044448540  0.020028486
    -3.871339416  9.093280668  0.010833511    -0.000088108  0.109897971  0.030073579
    -0.833242665 -3.030079784 11.070388772    -0.000019656 -0.000115947  0.090297849
  length of vectors
     9.569625160  9.883073386 11.507787989     0.115276623  0.113938545  0.090297926

VASP's OUTCAR for polymorph F2, relaxed in r2SCAN+D3(BJ)
  FREE ENERGIE OF THE ION-ELECTRON SYSTEM (eV)
  ---------------------------------------------------
  free  energy   TOTEN  =      -501.72240577 eV
  energy  without entropy=     -501.72240577  energy(sigma->0) =     -501.72240577
 Edisp (eV)   -3.47748
  in kB      -3.60772    -3.77394    -3.75547     0.00000     0.00000    -0.05243
  external pressure =       -3.71 kB  Pullay stress =        0.00 kB
 VOLUME and BASIS-vectors are now :
 -----------------------------------------------------------------------------
  energy-cutoff  :      600.00
  volume of cell :      400.42
      direct lattice vectors                 reciprocal lattice vectors
    -0.000000000  5.732719592 -0.000000000     0.040113355  0.174437278  0.009301657
    -1.299419933  0.000000000  5.603742643     0.000060140  0.000000000  0.178466109
    12.465650630 -2.866359796 -0.004200728     0.080226711  0.000000000  0.018603315
  length of vectors
     5.732719592  5.752427642 12.790953122     0.179231599  0.178466120  0.082355379

VASP's OUTCAR for polymorph F2, relaxed in r2SCAN+D4
  FREE ENERGIE OF THE ION-ELECTRON SYSTEM (eV)
  ---------------------------------------------------
  free  energy   TOTEN  =      -500.44929232 eV
  energy  without entropy=     -500.44929232  energy(sigma->0) =     -500.44929232
  Edisp (eV):   -2.19186
  in kB      -3.27585    -3.39850    -3.13354     0.00000     0.00000     0.02426
  external pressure =       -3.27 kB  Pullay stress =        0.00 kB
 VOLUME and BASIS-vectors are now :
 -----------------------------------------------------------------------------
  energy-cutoff  :      600.00
  volume of cell :      402.12
      direct lattice vectors                 reciprocal lattice vectors
     0.000000000  5.740697212 -0.000000000     0.040059673  0.174194869  0.009286312
    -1.300972087 -0.000000000  5.612186371     0.000054342  0.000000000  0.178196273
    12.482262371 -2.870348606 -0.003806534     0.080119346  0.000000000  0.018572625
  length of vectors
     5.740697212  5.761003752 12.808036130     0.178982864  0.178196282  0.082243857

VASP's OUTCAR for polymorph S1475, relaxed in r2SCAN+D3(BJ)
  FREE ENERGIE OF THE ION-ELECTRON SYSTEM (eV)
  ---------------------------------------------------
  free  energy   TOTEN  =      -501.47948371 eV
  energy  without entropy=     -501.47948371  energy(sigma->0) =     -501.47948371
 Edisp (eV)   -2.92387
  in kB      -3.83287    -3.83012    -3.84334     0.00144    -0.00220    -0.02615
  external pressure =       -3.84 kB  Pullay stress =        0.00 kB
 VOLUME and BASIS-vectors are now :
 -----------------------------------------------------------------------------
  energy-cutoff  :      600.00
  volume of cell :      473.75
      direct lattice vectors                 reciprocal lattice vectors
     5.456714957 -0.001431979 -0.000195686     0.183258898 -0.000468773 -0.039659186
     0.019338086  6.896918312  0.007836415     0.000037912  0.144996581 -0.003867744
     2.725137579  0.335081532 12.588473874     0.000002825 -0.000090269  0.079439538
  length of vectors
     5.456715148  6.896949874 12.884421948     0.187501718  0.145048162  0.079439589

VASP's OUTCAR for polymorph S1475, relaxed in r2SCAN+D4
  FREE ENERGIE OF THE ION-ELECTRON SYSTEM (eV)
  ---------------------------------------------------
  free  energy   TOTEN  =      -500.46549045 eV
  energy  without entropy=     -500.46549045  energy(sigma->0) =     -500.46549045
  Edisp (eV):   -1.89757
  in kB      -2.45301    -2.26263    -2.33355    -0.10387     0.10131    -0.00484
  external pressure =       -2.35 kB  Pullay stress =        0.00 kB
 VOLUME and BASIS-vectors are now :
 -----------------------------------------------------------------------------
  energy-cutoff  :      600.00
  volume of cell :      476.20
      direct lattice vectors                 reciprocal lattice vectors
     5.457531332  0.000534502 -0.000333765     0.183230652 -0.000458841 -0.039613952
     0.021820967  6.924617636  0.020724254    -0.000014398  0.144424722 -0.004133337
     2.725342558  0.360921985 12.601638061     0.000004877 -0.000237528  0.079360511
  length of vectors
     5.457531368  6.924683029 12.898024599     0.187464523  0.144483857  0.079360867

VASP's OUTCAR for polymorph S1475, relaxed in r2SCAN+rVV10
  FREE ENERGIE OF THE ION-ELECTRON SYSTEM (eV)
  ---------------------------------------------------
  free  energy   TOTEN  =      -491.4118728940 eV
  energy  without entropy=     -491.4118728940  energy(sigma->0) =     -491.41187289
  in kB       -2.9441783     -2.9499709     -2.9422210     -0.1362030      0.0220174      0.0223720
  external PRESSURE =      -2.9454567 kB  Pullay stress =       0.0000000 kB
 VOLUME and BASIS-vectors are now :
 -----------------------------------------------------------------------------
  energy-cutoff  :      600.00
  volume of cell :      472.37
      direct lattice vectors                 reciprocal lattice vectors
     5.456514044  0.001209091  0.000878157     0.183273740 -0.000755215 -0.039653032
     0.019625391  6.880509354 -0.040335979    -0.000031466  0.145311455 -0.004556570
     2.723461088  0.395068406 12.580135985    -0.000012894  0.000465968  0.079478555
  length of vectors
     5.456514249  6.880655573 12.877621704     0.187515858  0.145382881  0.079479922

VASP's OUTCAR for polymorph S1473, relaxed in r2SCAN+D3(BJ)
  FREE ENERGIE OF THE ION-ELECTRON SYSTEM (eV)
  ---------------------------------------------------
  free  energy   TOTEN  =      -501.48316883 eV
  energy  without entropy=     -501.48316883  energy(sigma->0) =     -501.48316883
 Edisp (eV)   -2.91559
  in kB      -3.17468    -3.05061    -3.10560    -0.00678    -0.05714     0.00765
  external pressure =       -3.11 kB  Pullay stress =        0.00 kB
 VOLUME and BASIS-vectors are now :
 -----------------------------------------------------------------------------
  energy-cutoff  :      600.00
  volume of cell :      475.02
      direct lattice vectors                 reciprocal lattice vectors
     5.456551833 -0.000546130  0.000091393     0.183266744 -0.000226367 -0.050436461
     0.006792662  8.816207885 -0.014886706     0.000011612  0.113401071 -0.015618409
     2.718558340  1.359377609  9.872096699    -0.000001679  0.000171006  0.101272519
  length of vectors
     5.456551861  8.816223071 10.329412383     0.190080475  0.114471558  0.101272664

VASP's OUTCAR for polymorph S1473, relaxed in r2SCAN+D4
  FREE ENERGIE OF THE ION-ELECTRON SYSTEM (eV)
  ---------------------------------------------------
  free  energy   TOTEN  =      -500.46760927 eV
  energy  without entropy=     -500.46760927  energy(sigma->0) =     -500.46760927
  Edisp (eV):   -1.88304
  in kB      -3.93174    -3.78183    -3.87558     0.00060    -0.07340     0.02601
  external pressure =       -3.86 kB  Pullay stress =        0.00 kB
 VOLUME and BASIS-vectors are now :
 -----------------------------------------------------------------------------
  energy-cutoff  :      600.00
  volume of cell :      478.56
      direct lattice vectors                 reciprocal lattice vectors
     5.459541075 -0.001083882  0.000194302     0.183167299 -0.000345463 -0.050272041
     0.005929919  8.847550952 -0.039193388     0.000022969  0.112958029 -0.015256348
     2.720098150  1.336771239  9.901552021    -0.000003503  0.000447129  0.100934865
  length of vectors
     5.459541186  8.847639749 10.355028909     0.189941193  0.113983652  0.100935856

VASP's OUTCAR for polymorph S1479, relaxed in r2SCAN+D3(BJ)
  FREE ENERGIE OF THE ION-ELECTRON SYSTEM (eV)
  ---------------------------------------------------
  free  energy   TOTEN  =      -501.45779068 eV
  energy  without entropy=     -501.45779068  energy(sigma->0) =     -501.45779068
 Edisp (eV)   -2.92543
  in kB      -3.23668    -3.24785    -3.28455    -0.08116     0.05389     0.00332
  external pressure =       -3.26 kB  Pullay stress =        0.00 kB
 VOLUME and BASIS-vectors are now :
 -----------------------------------------------------------------------------
  energy-cutoff  :      600.00
  volume of cell :      473.35
      direct lattice vectors                 reciprocal lattice vectors
     6.864806690 -0.005794951  0.000821259     0.145700495  0.044116198  0.060779571
    -2.549407609  8.419079672  0.000529164     0.000092983  0.118802147  0.061056776
    -2.142904952 -4.208204772  8.191441612    -0.000014614 -0.000012098  0.122068596
  length of vectors
     6.864809185  8.796611960  9.455196704     0.163917753  0.133573533  0.122068597

VASP's OUTCAR for polymorph S1479, relaxed in r2SCAN+D4
  FREE ENERGIE OF THE ION-ELECTRON SYSTEM (eV)
  ---------------------------------------------------
  free  energy   TOTEN  =      -500.43781201 eV
  energy  without entropy=     -500.43781201  energy(sigma->0) =     -500.43781201
  Edisp (eV):   -1.88984
  in kB      -3.48981    -3.69619    -3.84801    -0.23303     0.10046    -0.01657
  external pressure =       -3.68 kB  Pullay stress =        0.00 kB
 VOLUME and BASIS-vectors are now :
 -----------------------------------------------------------------------------
  energy-cutoff  :      600.00
  volume of cell :      476.56
      direct lattice vectors                 reciprocal lattice vectors
     6.895244199 -0.018939428  0.001355989     0.145137292  0.044321212  0.060726578
    -2.576803920  8.437886897  0.000213602     0.000313784  0.118607365  0.061015864
    -2.143720648 -4.211181022  8.197044379    -0.000024017 -0.000010423  0.121983556
  length of vectors
     6.895270343  8.822576368  9.461560145     0.163453115  0.133381937  0.121983559

VASP's OUTCAR for polymorph S1479, relaxed in r2SCAN+rVV10
  FREE ENERGIE OF THE ION-ELECTRON SYSTEM (eV)
  ---------------------------------------------------
  free  energy   TOTEN  =      -491.3909976406 eV
  energy  without entropy=     -491.3909976406  energy(sigma->0) =     -491.39099764
  in kB       -2.7590348     -2.8116459     -3.1881088     -0.2312435      0.0869325      0.0983868
  external PRESSURE =      -2.9195965 kB  Pullay stress =       0.0000000 kB
 VOLUME and BASIS-vectors are now :
 -----------------------------------------------------------------------------
  energy-cutoff  :      600.00
  volume of cell :      472.61
      direct lattice vectors                 reciprocal lattice vectors
     6.856440507  0.033636814 -0.000176111     0.145630201  0.044769041  0.060757399
    -2.580462807  8.398241168 -0.003092346    -0.000581821  0.118916240  0.061000084
    -2.123988492 -4.215154883  8.196949240     0.000002909  0.000045824  0.122020926
  length of vectors
     6.856523017  8.785741435  9.458796680     0.164024035  0.133650368  0.122020934

VASP's OUTCAR for polymorph S1487, relaxed in r2SCAN+D3(BJ)
  FREE ENERGIE OF THE ION-ELECTRON SYSTEM (eV)
  ---------------------------------------------------
  free  energy   TOTEN  =     -1002.89169707 eV
  energy  without entropy=    -1002.89169707  energy(sigma->0) =    -1002.89169707
 Edisp (eV)   -5.85179
  in kB      -3.53951    -3.44817    -3.65262     0.02061    -0.00954    -0.03795
  external pressure =       -3.55 kB  Pullay stress =        0.00 kB
 VOLUME and BASIS-vectors are now :
 -----------------------------------------------------------------------------
  energy-cutoff  :      600.00
  volume of cell :      946.60
      direct lattice vectors                 reciprocal lattice vectors
     9.457854051  0.000906261 -0.000124854     0.105737711 -0.061004290 -0.027601953
     4.727486841  8.194355978 -0.000624245    -0.000011693  0.122041968  0.000086292
     3.183716758 -0.008331562 12.214613395     0.000001080  0.000005614  0.081868871
  length of vectors
     9.457854095  9.460264379 12.622713741     0.125155323  0.122041999  0.081868871

VASP's OUTCAR for polymorph S1487, relaxed in r2SCAN+D4
  FREE ENERGIE OF THE ION-ELECTRON SYSTEM (eV)
  ---------------------------------------------------
  free  energy   TOTEN  =     -1000.85138767 eV
  energy  without entropy=    -1000.85138767  energy(sigma->0) =    -1000.85138767
  Edisp (eV):   -3.78618
  in kB      -2.50524    -2.48674    -2.52546     0.02150     0.01088    -0.02746
  external pressure =       -2.51 kB  Pullay stress =        0.00 kB
 VOLUME and BASIS-vectors are now :
 -----------------------------------------------------------------------------
  energy-cutoff  :      600.00
  volume of cell :      951.69
      direct lattice vectors                 reciprocal lattice vectors
     9.460365748  0.001170346  0.000495369     0.105713142 -0.060987758 -0.027477050
     4.728970903  8.197102770 -0.000311047    -0.000015098  0.122003036  0.000085831
     3.185360562 -0.008240349 12.273407591    -0.000004267  0.000005553  0.081478076
  length of vectors
     9.460365834  9.463385214 12.680028537     0.125099014  0.122003067  0.081478076

VASP's OUTCAR for polymorph S1487, relaxed in r2SCAN+rVV10
  FREE ENERGIE OF THE ION-ELECTRON SYSTEM (eV)
  ---------------------------------------------------
  free  energy   TOTEN  =      -982.7581678896 eV
  energy  without entropy=     -982.7581678896  energy(sigma->0) =     -982.75816789
  in kB       -2.3614568     -2.2519562     -2.2800413     -0.0555701     -0.0202657     -0.0451861
  external PRESSURE =      -2.2978181 kB  Pullay stress =       0.0000000 kB
 VOLUME and BASIS-vectors are now :
 -----------------------------------------------------------------------------
  energy-cutoff  :      600.00
  volume of cell :      943.04
      direct lattice vectors                 reciprocal lattice vectors
     9.455759006  0.001994489  0.002366031     0.105775433 -0.061040929 -0.027580884
     4.728376735  8.193498059  0.000266865    -0.000025724  0.122062842 -0.000091865
     3.180125406  0.009832596 12.174336044    -0.000020556  0.000009187  0.082145365
  length of vectors
     9.455759513  9.459966018 12.582835626     0.125200409  0.122062879  0.082145368

VASP's OUTCAR for KNbO3, relaxed in r2SCAN+D3(BJ)
  FREE ENERGIE OF THE ION-ELECTRON SYSTEM (eV)
  ---------------------------------------------------
  free  energy   TOTEN  =       -67.17633262 eV
  energy  without entropy=      -67.17633262  energy(sigma->0) =      -67.17633262
 Edisp (eV)   -0.57639
  in kB      -3.80930    -3.80930    -3.88093     0.00000    -0.00000     0.00000
  external pressure =       -3.83 kB  Pullay stress =        0.00 kB
 VOLUME and BASIS-vectors are now :
 -----------------------------------------------------------------------------
  energy-cutoff  :      600.00
  volume of cell :       64.32
      direct lattice vectors                 reciprocal lattice vectors
     2.830026891  1.633916787  2.318493745     0.176676766  0.102004379  0.143771504
    -2.830026891  1.633916787  2.318493745    -0.176676766  0.102004379  0.143771504
     0.000000000 -3.267833574  2.318493745     0.000000000 -0.204008757  0.143771504
  length of vectors
     4.006762972  4.006762972  4.006762972     0.249579283  0.249579283  0.249579283

VASP's OUTCAR for KNbO3, relaxed in r2SCAN+D4
  FREE ENERGIE OF THE ION-ELECTRON SYSTEM (eV)
  ---------------------------------------------------
  free  energy   TOTEN  =       -66.92633465 eV
  energy  without entropy=      -66.92633465  energy(sigma->0) =      -66.92633465
  Edisp (eV):   -0.32416
  in kB      -3.84800    -3.84800    -3.92121     0.00000     0.00000     0.00000
  external pressure =       -3.87 kB  Pullay stress =        0.00 kB
 VOLUME and BASIS-vectors are now :
 -----------------------------------------------------------------------------
  energy-cutoff  :      600.00
  volume of cell :       64.64
      direct lattice vectors                 reciprocal lattice vectors
     2.834364601  1.636421165  2.322710217     0.176406380  0.101848271  0.143510512
    -2.834364601  1.636421165  2.322710217    -0.176406380  0.101848271  0.143510512
     0.000000000 -3.272842331  2.322710217     0.000000000 -0.203696542  0.143510512
  length of vectors
     4.013287888  4.013287888  4.013287888     0.249173732  0.249173732  0.249173732

VASP's OUTCAR for KNbO3, relaxed in r2SCAN+rVV10
  FREE ENERGIE OF THE ION-ELECTRON SYSTEM (eV)
  ---------------------------------------------------
  free  energy   TOTEN  =       -65.5816314152 eV
  energy  without entropy=      -65.5816314152  energy(sigma->0) =      -65.58163142
  in kB       -3.6633164     -3.6633164     -3.7538606      0.0000000     -0.0000000     -0.0000000
  external PRESSURE =      -3.6934978 kB  Pullay stress =       0.0000000 kB
 VOLUME and BASIS-vectors are now :
 -----------------------------------------------------------------------------
  energy-cutoff  :      600.00
  volume of cell :       64.35
      direct lattice vectors                 reciprocal lattice vectors
     2.830521271  1.634202218  2.318613723     0.176645908  0.101986563  0.143764065
    -2.830521271  1.634202218  2.318613723    -0.176645908  0.101986563  0.143764065
     0.000000000 -3.268404435  2.318613723     0.000000000 -0.203973125  0.143764065
  length of vectors
     4.007297986  4.007297986  4.007297986     0.249545872  0.249545872  0.249545872

VASP's OUTCAR for RbNbO3, relaxed in r2SCAN+D3(BJ)
  FREE ENERGIE OF THE ION-ELECTRON SYSTEM (eV)
  ---------------------------------------------------
  free  energy   TOTEN  =      -297.98972638 eV
  energy  without entropy=     -297.98972638  energy(sigma->0) =     -297.98972638
 Edisp (eV)   -1.81821
  in kB      -3.01932    -2.98886    -2.96591    -0.01826    -0.10093     0.04242
  external pressure =       -2.99 kB  Pullay stress =        0.00 kB
 VOLUME and BASIS-vectors are now :
 -----------------------------------------------------------------------------
  energy-cutoff  :      600.00
  volume of cell :      342.93
      direct lattice vectors                 reciprocal lattice vectors
     5.103359176  0.002634729  0.000538977     0.195938223  0.017306250  0.020918221
    -0.734250005  8.326990986 -0.011537540    -0.000067726  0.120160086  0.053883588
    -0.542172320 -3.621062508  8.074266746    -0.000013176  0.000170545  0.123925855
  length of vectors
     5.103359885  8.359308289  8.865654403     0.197810175  0.131688618  0.123925973

VASP's OUTCAR for RbNbO3, relaxed in r2SCAN+D4
  FREE ENERGIE OF THE ION-ELECTRON SYSTEM (eV)
  ---------------------------------------------------
  free  energy   TOTEN  =      -297.25310703 eV
  energy  without entropy=     -297.25310703  energy(sigma->0) =     -297.25310703
  Edisp (eV):   -1.06896
  in kB      -3.28472    -2.98358    -3.05254    -0.00297    -0.20100     0.03536
  external pressure =       -3.11 kB  Pullay stress =        0.00 kB
 VOLUME and BASIS-vectors are now :
 -----------------------------------------------------------------------------
  energy-cutoff  :      600.00
  volume of cell :      346.18
      direct lattice vectors                 reciprocal lattice vectors
     5.104199062  0.009130241  0.002707100     0.195875695  0.016993135  0.020801332
    -0.723799525  8.377195701 -0.027887003    -0.000242421  0.119530312  0.053942018
    -0.543418630 -3.659486727  8.106627607    -0.000066244  0.000405513  0.123534473
  length of vectors
     5.104207946  8.408452369  8.910923525     0.197708750  0.131138460  0.123535156

VASP's OUTCAR for NbTlO3, relaxed in r2SCAN+D3(BJ)
  FREE ENERGIE OF THE ION-ELECTRON SYSTEM (eV)
  ---------------------------------------------------
  free  energy   TOTEN  =      -218.86022473 eV
  energy  without entropy=     -218.86022473  energy(sigma->0) =     -218.86022473
 Edisp (eV)   -0.95951
  in kB      -3.59993    -3.59993    -3.72988    -0.00029     0.00000     0.00000
  external pressure =       -3.64 kB  Pullay stress =        0.00 kB
 VOLUME and BASIS-vectors are now :
 -----------------------------------------------------------------------------
  energy-cutoff  :      600.00
  volume of cell :      167.42
      direct lattice vectors                 reciprocal lattice vectors
    -2.690623725  4.660296995  0.000000000    -0.185830518  0.107289299  0.049929690
     2.690623725  4.660296995  0.000000000     0.185830518  0.107289299  0.049929690
    -0.000000000  3.106864663 -6.676054587     0.000000000  0.000000000 -0.149789069
  length of vectors
     5.381247449  5.381247449  7.363580168     0.220311028  0.220311028  0.149789069

VASP's OUTCAR for NbTlO3, relaxed in r2SCAN+D4
  FREE ENERGIE OF THE ION-ELECTRON SYSTEM (eV)
  ---------------------------------------------------
  free  energy   TOTEN  =      -218.67189786 eV
  energy  without entropy=     -218.67189786  energy(sigma->0) =     -218.67189786
  Edisp (eV):   -0.76541
  in kB      -3.54607    -3.54607    -3.56414    -0.00029     0.00000     0.00000
  external pressure =       -3.55 kB  Pullay stress =        0.00 kB
 VOLUME and BASIS-vectors are now :
 -----------------------------------------------------------------------------
  energy-cutoff  :      600.00
  volume of cell :      168.60
      direct lattice vectors                 reciprocal lattice vectors
    -2.691551001  4.661903085  0.000000000    -0.185766497  0.107252337  0.049615478
     2.691551001  4.661903085  0.000000000     0.185766497  0.107252337  0.049615478
     0.000000000  3.107935390 -6.718333578     0.000000000  0.000000000 -0.148846435
  length of vectors
     5.383102002  5.383102002  7.402382620     0.220168006  0.220168006  0.148846435
